# A search for the whole electrode reaction for F1-1: Zr2Ti2Mn3Fe2Sn3F44

Its self-consistent runs, the preliminary ones and those for corrections included. Energies and band edges depend on the program, functional, cutoff and k-points. Identical rows are listed once. VASP's pressures are less well converged than its energies
| Program | Functional | Cutoff (eV) | Cell | Å³/atom | k-points | Energy (eV) | Pressure (GPa) | Largest force (eV/Å) |
| --- | --- | --- | --- | --- | --- | --- | --- | --- |
| VASP | r2scan+rvv10 (spin) | 500 | Fe2F6 | 12.283 | 13 | −67.98417 |  | 0.0476 |
| VASP | r2scan+rvv10 (spin) | 600 | Fe2F6 | 11.911 | 10 | −68.11831 | 0.005 | 0.0015 |
| VASP | r2scan+rvv10 | 500 | Fe2F6 | 11.911 | 13 | −63.11459 |  | 0.6671 |
| VASP | r2scan+rvv10 (spin) | 500 | Fe2F6 | 11.911 | 13 | −67.98837 |  | 0.0111 |
| VASP | r2scan+rvv10 (spin) | 500 | Fe2F6 | 11.911 | 13 | −68.33049 |  | 0.1165 |
| VASP | r2scan+rvv10 (spin) | 500 | Fe4F12 | 11.911 | 16 | −136.20749 |  | 0.1382 |
| VASP | r2scan+rvv10 (spin) | 500 | Fe4F12 | 11.911 | 8 | −136.34134 |  | 0.2081 |
| VASP | r2scan+rvv10 (spin) | 500 | Fe4F12 | 11.911 | 16 | −136.43503 |  | 0.1391 |
| VASP | r2scan+rvv10 (spin) | 600 | Fe2F6 | 11.923 | 10 | −68.47519 | −0.068 | 0.0034 |
| VASP | r2scan+rvv10 (spin) | 500 | Mn4F16 | 12.759 | 8 | −160.50794 |  | 0.4167 |
| VASP | r2scan+rvv10 (spin) | 600 | Mn4F16 | 11.637 | 6 | −160.60098 | −0.051 | 0.0156 |
| VASP | r2scan+rvv10 | 500 | Mn4F16 | 11.637 | 8 | −150.71328 |  | 0.6229 |
| VASP | r2scan+rvv10 (spin) | 500 | Mn4F16 | 11.637 | 8 | −160.61194 |  | 0.0426 |
| VASP | r2scan+rvv10 (spin) | 500 | Mn4F16 | 11.637 | 10 | −160.62409 |  | 0.0873 |
| VASP | r2scan+rvv10 (spin) | 500 | Mn4F16 | 11.637 | 8 | −160.61046 |  | 0.0363 |
| VASP | r2scan+rvv10 (spin) | 500 | Mn8F32 | 11.637 | 7 | −321.16904 |  | 0.0856 |
| VASP | r2scan+rvv10 (spin) | 500 | Mn4F16 | 11.637 | 11 | −160.61376 |  | 0.0424 |
| VASP | r2scan+rvv10 (spin) | 600 | Mn4F16 | 11.637 | 27 | −160.61210 | −0.061 | 0.0689 |
| VASP | r2scan+rvv10 (spin) | 500 | Mn2F6 | 13.668 | 17 | −71.84267 |  | 0.0373 |
| VASP | r2scan+rvv10 (spin) | 600 | Mn2F6 | 12.461 | 24 | −71.87820 | −0.060 | 0.0074 |
| VASP | r2scan+rvv10 (spin) | 600 | Mn2F6 | 12.377 | 23 | −71.89518 | 0.064 | 0.0066 |
| VASP | r2scan+rvv10 (spin) | 600 | Mn2F6 | 12.377 | 68 | −71.89193 | 0.130 | 0.0760 |
| VASP | r2scan+rvv10 (spin) | 500 | Mn2F6 | 12.377 | 44 | −71.59197 |  | 1.0385 |
| VASP | r2scan+rvv10 (spin) | 500 | Mn2F6 | 12.377 | 44 | −71.88861 |  | 0.0784 |
| VASP | r2scan+rvv10 (spin) | 500 | Mn4F12 | 12.377 | 26 | −143.61460 |  | 0.4205 |
| VASP | r2scan+rvv10 (spin) | 500 | Mn4F12 | 12.377 | 26 | −143.24393 |  | 0.8805 |
| VASP | r2scan+rvv10 (spin) | 500 | Mn4F12 | 12.377 | 25 | −143.51752 |  | 0.4931 |
| VASP | r2scan+rvv10 (spin) | 500 | Mn2F6 | 12.377 | 46 | −71.87882 |  | 0.0547 |
| VASP | r2scan+rvv10 (spin) | 500 | Mn4F12 | 12.377 | 25 | −143.52435 |  | 0.5323 |
| VASP | r2scan+rvv10 (spin) | 500 | Mn2F6 | 12.377 | 46 | −71.88487 |  | 0.0517 |
| VASP | r2scan+rvv10 (spin) | 600 | Mn2F6 | 11.724 | 17 | −71.80484 | −0.011 | 0.0030 |
| VASP | r2scan+rvv10 (spin) | 600 | Mn2F6 | 12.377 | 150 | −71.89307 | 0.135 | 0.0315 |
| VASP | r2scan+rvv10 (spin) | 500 | Sn1F4 | 13.964 | 12 | −48.78320 |  | 0.0914 |
| VASP | r2scan+rvv10 | 600 | Sn1F4 | 12.741 | 12 | −48.84152 | 0.053 | 0.0199 |
| VASP | r2scan+rvv10 | 600 | Sn1F4 | 12.714 | 12 | −48.84157 | 0.002 | 0.0003 |
| VASP | r2scan+rvv10 | 600 | Sn1F4 | 12.714 | 38 | −48.84040 | −0.134 | 0.0017 |
| VASP | r2scan+rvv10 (spin) | 500 | F8Ti2 | 12.871 | 9 | −88.83157 |  | 0.1337 |
| VASP | r2scan+rvv10 | 600 | F8Ti2 | 12.195 | 9 | −88.89187 | 0.122 | 0.0317 |
| VASP | r2scan+rvv10 | 600 | F8Ti2 | 12.195 | 30 | −88.89255 | 0.163 | 0.0321 |
| VASP | r2scan+rvv10 (spin) | 500 | Zr4F16 | 12.027 | 11 | −224.07133 |  | 0.0439 |
| VASP | r2scan+rvv10 | 600 | Zr4F16 | 11.858 | 6 | −224.08646 | −0.092 | 0.0165 |
| VASP | r2scan+rvv10 | 600 | Zr4F16 | 11.858 | 32 | −224.08628 | −0.094 | 0.0166 |
| VASP | r2scan+rvv10 (spin) | 500 | Li1F1 | 8.176 | 20 | −13.27824 |  | 0.0000 |
| VASP | r2scan+rvv10 | 600 | Li1F1 | 7.865 | 16 | −13.28396 | 0.098 | 0.0000 |
| VASP | r2scan+rvv10 | 600 | Li1F1 | 7.865 | 56 | −13.28395 | −0.220 | 0.0000 |
| VASP | r2scan+rvv10 (spin) | 500 | Ti12Sn10 | 19.283 | 6 | −431.20370 |  | 0.0603 |
| VASP | r2scan+rvv10 (spin) | 600 | Ti12Sn10 | 19.103 | 9 | −431.42738 | 0.004 | 0.0154 |
| VASP | r2scan+rvv10 | 500 | Ti12Sn10 | 19.103 | 16 | −431.15704 |  | 0.0428 |
| VASP | r2scan+rvv10 (spin) | 500 | Ti12Sn10 | 19.103 | 16 | −431.22184 |  | 0.0209 |
| VASP | r2scan+rvv10 (spin) | 500 | Ti12Sn10 | 19.103 | 16 | −431.15498 |  | 0.0417 |
| VASP | r2scan+rvv10 (spin) | 500 | Ti12Sn10 | 19.103 | 28 | −431.15551 |  | 0.0435 |
| VASP | r2scan+rvv10 (spin) | 500 | Zr2Sn4 | 22.782 | 12 | −148.79681 |  | 0.2398 |
| VASP | r2scan+rvv10 | 600 | Zr2Sn4 | 22.578 | 18 | −148.95914 | −0.019 | 0.0006 |
| VASP | r2scan+rvv10 (spin) | 500 | Zr2Sn4 | 22.578 | 46 | −148.85667 |  | 0.0021 |
| VASP | r2scan+rvv10 | 500 | Zr2Sn4 | 22.578 | 46 | −148.85666 |  | 0.0015 |
| VASP | r2scan+rvv10 | 600 | Zr2Sn4 | 22.578 | 64 | −148.84633 | 0.114 | 0.0148 |
| VASP | r2scan+rvv10 (spin) | 500 | Li16Zr4F32 | 9.982 | 6 | −437.99727 |  | 0.0928 |
| VASP | r2scan+rvv10 | 600 | Li16Zr4F32 | 9.716 | 6 | −438.10844 | 0.008 | 0.0226 |
| VASP | r2scan+rvv10 | 600 | Li16Zr4F32 | 9.716 | 16 | −438.10908 | −0.187 | 0.0139 |
| VASP | r2scan+rvv10 (spin) | 500 | Ti1Mn2Sn1 | 16.417 | 8 | −72.25425 |  | 0.0000 |
| VASP | r2scan+rvv10 (spin) | 600 | Ti1Mn2Sn1 | 16.091 | 10 | −72.35544 | −0.052 | 0.0000 |
| VASP | r2scan+rvv10 (spin) | 500 | Ti1Mn2Sn1 | 16.091 | 20 | −72.30445 |  | 0.0000 |
| VASP | r2scan+rvv10 (spin) | 500 | Ti2Mn4Sn2 | 16.091 | 32 | −143.47891 |  | 0.0033 |
| VASP | r2scan+rvv10 (spin) | 500 | Ti1Mn2Sn1 | 16.091 | 22 | −72.30314 |  | 0.0000 |
| VASP | r2scan+rvv10 (spin) | 500 | Ti2Mn4Sn2 | 16.091 | 50 | −143.76186 |  | 0.0010 |
| VASP | r2scan+rvv10 (spin) | 600 | Ti1Mn2Sn1 | 16.091 | 72 | −72.34089 | −0.197 | 0.0000 |
| VASP | r2scan+rvv10 (spin) | 500 | Zr3Mn3Sn3 | 20.203 | 9 | −198.10223 |  | 0.0469 |
| VASP | r2scan+rvv10 (spin) | 600 | Zr3Mn3Sn3 | 20.010 | 12 | −198.21335 | 0.074 | 0.0196 |
| VASP | r2scan+rvv10 (spin) | 500 | Zr3Mn3Sn3 | 20.010 | 25 | −198.11001 |  | 0.0198 |
| VASP | r2scan+rvv10 (spin) | 500 | Zr3Mn3Sn3 | 20.010 | 25 | −198.11001 |  | 0.0204 |
| VASP | r2scan+rvv10 (spin) | 500 | Zr3Mn3Sn3 | 20.010 | 45 | −197.41112 |  | 0.2422 |
| VASP | r2scan+rvv10 (spin) | 500 | Zr6Mn6Sn6 | 20.010 | 15 | −394.67179 |  | 0.1646 |
| VASP | r2scan+rvv10 (spin) | 500 | Zr6Mn6Sn6 | 20.010 | 40 | −395.51094 |  | 0.2637 |
| VASP | r2scan+rvv10 (spin) | 500 | Zr3Mn3Sn3 | 20.010 | 35 | −198.10994 |  | 0.0229 |
| VASP | r2scan+rvv10 (spin) | 600 | Zr3Mn3Sn3 | 20.010 | 42 | −198.21785 | 0.143 | 0.0284 |
| VASP | r2scan+rvv10 (spin) | 500 | Zr4Ti6Sn8 | 20.669 | 8 | −390.78197 |  | 0.0841 |
| VASP | r2scan+rvv10 (spin) | 600 | Zr4Ti6Sn8 | 20.478 | 10 | −390.96359 | 0.034 | 0.0052 |
| VASP | r2scan+rvv10 | 500 | Zr4Ti6Sn8 | 20.478 | 26 | −390.81901 |  | 0.0485 |
| VASP | r2scan+rvv10 (spin) | 500 | Zr4Ti6Sn8 | 20.478 | 26 | −390.81900 |  | 0.0474 |
| VASP | r2scan+rvv10 (spin) | 500 | Zr4Ti6Sn8 | 20.478 | 26 | −390.81895 |  | 0.0471 |
| VASP | r2scan+rvv10 (spin) | 600 | Zr4Ti6Sn8 | 20.478 | 48 | −391.01841 | 0.072 | 0.0366 |
| VASP | r2scan+rvv10 (spin) | 600 | Zr4Ti6Sn8 | 20.478 | 48 | −391.01834 | −0.140 | 0.0400 |
| VASP | r2scan+rvv10 (spin) | 500 | Ti2Fe4 | 13.262 | 8 | −91.83377 |  | 0.0000 |
| VASP | r2scan+rvv10 (spin) | 600 | Ti2Fe4 | 13.110 | 10 | −92.15633 | −0.289 | 0.0000 |
| VASP | r2scan+rvv10 | 500 | Ti2Fe4 | 13.110 | 20 | −89.17982 |  | 0.0000 |
| VASP | r2scan+rvv10 (spin) | 500 | Ti2Fe4 | 13.110 | 20 | −91.82943 |  | 0.0000 |
| VASP | r2scan+rvv10 (spin) | 500 | Ti2Fe4 | 13.110 | 40 | −90.22842 |  | 0.0005 |
| VASP | r2scan+rvv10 (spin) | 500 | Ti4Fe8 | 13.110 | 67 | −180.24545 |  | 0.1510 |
| VASP | r2scan+rvv10 (spin) | 500 | Ti2Fe4 | 13.110 | 22 | −91.82248 |  | 0.0000 |
| VASP | r2scan+rvv10 (spin) | 500 | Ti2Fe4 | 13.110 | 20 | −91.82943 |  | 0.0002 |
| VASP | r2scan+rvv10 (spin) | 600 | Ti2Fe4 | 13.110 | 29 | −92.12177 | −0.244 | 0.0000 |
| VASP | r2scan+rvv10 (spin) | 500 | Zr3Sn6 | 22.754 | 8 | −223.16794 |  | 0.1442 |
| VASP | r2scan+rvv10 | 600 | Zr3Sn6 | 22.603 | 8 | −223.31031 | −0.128 | 0.0200 |
| VASP | r2scan+rvv10 (spin) | 500 | Zr3Sn6 | 22.603 | 21 | −223.16484 |  | 0.0589 |
| VASP | r2scan+rvv10 | 500 | Zr3Sn6 | 22.603 | 21 | −223.16485 |  | 0.0575 |
| VASP | r2scan+rvv10 | 600 | Zr3Sn6 | 22.603 | 32 | −223.23743 | −0.162 | 0.0227 |
